# Phonons of DyPb2F11 in DFT: Dy3V3Pb2F32

Calculated with VASP (r²SCAN+rVV10) and phonopy.

## The displacements

| Run | Atom | Displacement (Å) | Energy above the undisplaced cell (meV) | Restoring force over displacement (eV/Å²) | Electronic steps |
| --- | --- | --- | --- | --- | --- |
| 1 | F 1 | −0.0113 0.0090 −0.0138 | 1.65 | 6.720 | 10 |
| 2 | F 1 | −0.0127 −0.0155 −0.0001 | 1.61 | 8.249 | 10 |
| 3 | F 1 | −0.0170 0.0054 0.0091 | 0.48 | 3.689 | 10 |
| 4 | F 7 | −0.0113 0.0090 −0.0138 | 0.56 | 4.119 | 10 |
| 5 | F 7 | −0.0127 −0.0155 −0.0001 | 2.12 | 10.728 | 10 |
| 6 | F 7 | −0.0170 0.0054 0.0091 | 1.62 | 7.492 | 10 |
| 7 | F 10 | −0.0113 0.0090 −0.0138 | 1.15 | 3.723 | 10 |
| 8 | F 10 | −0.0127 −0.0155 −0.0001 | 1.70 | 8.323 | 10 |
| 9 | F 10 | −0.0170 0.0054 0.0091 | 1.46 | 5.713 | 10 |
| 10 | F 19 | −0.0113 0.0090 −0.0138 | 1.92 | 8.888 | 10 |
| 11 | F 19 | −0.0127 −0.0155 −0.0001 | 2.15 | 9.625 | 10 |
| 12 | F 19 | −0.0170 0.0054 0.0091 | 1.08 | 3.971 | 10 |
| 13 | F 22 | −0.0113 0.0090 −0.0138 | 0.68 | 3.845 | 10 |
| 14 | F 22 | −0.0127 −0.0155 −0.0001 | 1.76 | 7.403 | 10 |
| 15 | F 22 | −0.0170 0.0054 0.0091 | 3.36 | 15.801 | 10 |
| 16 | F 25 | −0.0113 0.0090 −0.0138 | 1.41 | 7.464 | 10 |
| 17 | F 25 | −0.0127 −0.0155 −0.0001 | 0.39 | 2.070 | 10 |
| 18 | F 25 | −0.0170 0.0054 0.0091 | 2.16 | 9.538 | 10 |
| 19 | F 31 | −0.0113 0.0090 −0.0138 | 1.46 | 7.015 | 10 |
| 20 | F 31 | −0.0127 −0.0155 −0.0001 | 0.73 | 2.845 | 10 |
| 21 | F 31 | −0.0170 0.0054 0.0091 | 2.82 | 14.107 | 10 |
| 22 | F 43 | −0.0113 0.0090 −0.0138 | 0.92 | 7.044 | 10 |
| 23 | F 43 | −0.0127 −0.0155 −0.0001 | 1.91 | 9.213 | 10 |
| 24 | F 43 | −0.0170 0.0054 0.0091 | 0.97 | 4.434 | 9 |
| 25 | F 49 | −0.0113 0.0090 −0.0138 | 1.79 | 8.995 | 10 |
| 26 | F 49 | −0.0127 −0.0155 −0.0001 | 1.74 | 6.481 | 10 |
| 27 | F 49 | −0.0170 0.0054 0.0091 | 0.57 | 3.169 | 10 |
| 28 | F 52 | −0.0113 0.0090 −0.0138 | 2.41 | 12.714 | 10 |
| 29 | F 52 | −0.0127 −0.0155 −0.0001 | 1.08 | 7.007 | 10 |
| 30 | F 52 | −0.0170 0.0054 0.0091 | 1.21 | 6.650 | 8 |
| 31 | F 61 | −0.0113 0.0090 −0.0138 | 2.26 | 8.645 | 10 |
| 32 | F 61 | −0.0127 −0.0155 −0.0001 | 2.12 | 10.603 | 10 |
| 33 | F 61 | −0.0170 0.0054 0.0091 | 0.74 | 2.857 | 10 |
| 34 | Dy 67 | −0.0113 0.0090 −0.0138 | 3.04 | 14.900 | 10 |
| 35 | Dy 67 | −0.0127 −0.0155 −0.0001 | 2.81 | 13.862 | 10 |
| 36 | Dy 67 | −0.0170 0.0054 0.0091 | 3.22 | 16.023 | 10 |
| 37 | Pb 73 | −0.0113 0.0090 −0.0138 | 4.33 | 23.090 | 10 |
| 38 | Pb 73 | −0.0127 −0.0155 −0.0001 | 5.44 | 28.348 | 10 |
| 39 | Pb 73 | −0.0170 0.0054 0.0091 | 4.94 | 27.420 | 10 |
| 40 | Pb 79 | −0.0113 0.0090 −0.0138 | 5.50 | 27.071 | 10 |
| 41 | Pb 79 | −0.0127 −0.0155 −0.0001 | 5.31 | 26.750 | 8 |
| 42 | Pb 79 | −0.0170 0.0054 0.0091 | 5.28 | 27.854 | 10 |
| 43 | F 1 | 0.0113 −0.0090 0.0138 | 1.04 | 6.682 | 10 |
| 44 | F 1 | 0.0127 0.0155 0.0001 | 1.73 | 8.532 | 10 |
| 45 | F 1 | 0.0170 −0.0054 −0.0091 | 0.97 | 3.749 | 10 |
| 46 | F 7 | 0.0113 −0.0090 0.0138 | 1.10 | 4.188 | 10 |
| 47 | F 7 | 0.0127 0.0155 0.0001 | 2.37 | 11.698 | 10 |
| 48 | F 7 | 0.0170 −0.0054 −0.0091 | 1.40 | 7.560 | 10 |
| 49 | F 10 | 0.0113 −0.0090 0.0138 | 0.33 | 3.760 | 10 |
| 50 | F 10 | 0.0127 0.0155 0.0001 | 1.54 | 7.905 | 10 |
| 51 | F 10 | 0.0170 −0.0054 −0.0091 | 0.80 | 5.578 | 10 |
| 52 | F 19 | 0.0113 −0.0090 0.0138 | 1.65 | 8.955 | 10 |
| 53 | F 19 | 0.0127 0.0155 0.0001 | 1.61 | 9.227 | 10 |
| 54 | F 19 | 0.0170 −0.0054 −0.0091 | 0.52 | 4.009 | 10 |
| 55 | F 22 | 0.0113 −0.0090 0.0138 | 0.87 | 3.916 | 10 |
| 56 | F 22 | 0.0127 0.0155 0.0001 | 1.23 | 7.463 | 10 |
| 57 | F 22 | 0.0170 −0.0054 −0.0091 | 3.14 | 16.555 | 10 |
| 58 | F 25 | 0.0113 −0.0090 0.0138 | 1.51 | 7.084 | 10 |
| 59 | F 25 | 0.0127 0.0155 0.0001 | 0.47 | 2.207 | 10 |
| 60 | F 25 | 0.0170 −0.0054 −0.0091 | 1.77 | 10.143 | 10 |
| 61 | F 31 | 0.0113 −0.0090 0.0138 | 1.34 | 7.017 | 10 |
| 62 | F 31 | 0.0127 0.0155 0.0001 | 0.42 | 2.941 | 10 |
| 63 | F 31 | 0.0170 −0.0054 −0.0091 | 2.86 | 14.278 | 10 |
| 64 | F 43 | 0.0113 −0.0090 0.0138 | 1.97 | 7.238 | 10 |
| 65 | F 43 | 0.0127 0.0155 0.0001 | 1.86 | 9.632 | 10 |
| 66 | F 43 | 0.0170 −0.0054 −0.0091 | 0.83 | 4.463 | 10 |
| 67 | F 49 | 0.0113 −0.0090 0.0138 | 1.92 | 9.488 | 10 |
| 68 | F 49 | 0.0127 0.0155 0.0001 | 0.85 | 6.384 | 10 |
| 69 | F 49 | 0.0170 −0.0054 −0.0091 | 0.68 | 3.166 | 10 |
| 70 | F 52 | 0.0113 −0.0090 0.0138 | 2.51 | 11.865 | 8 |
| 71 | F 52 | 0.0127 0.0155 0.0001 | 1.79 | 7.316 | 10 |
| 72 | F 52 | 0.0170 −0.0054 −0.0091 | 1.48 | 6.835 | 10 |
| 73 | F 61 | 0.0113 −0.0090 0.0138 | 1.18 | 8.469 | 10 |
| 74 | F 61 | 0.0127 0.0155 0.0001 | 2.00 | 9.910 | 10 |
| 75 | F 61 | 0.0170 −0.0054 −0.0091 | 0.41 | 2.866 | 10 |
| 76 | Dy 67 | 0.0113 −0.0090 0.0138 | 2.96 | 14.872 | 10 |
| 77 | Dy 67 | 0.0127 0.0155 0.0001 | 2.79 | 13.960 | 9 |
| 78 | Dy 67 | 0.0170 −0.0054 −0.0091 | 3.21 | 15.901 | 10 |
| 79 | Pb 73 | 0.0113 −0.0090 0.0138 | 4.96 | 23.384 | 10 |
| 80 | Pb 73 | 0.0127 0.0155 0.0001 | 5.91 | 28.464 | 10 |
| 81 | Pb 73 | 0.0170 −0.0054 −0.0091 | 6.02 | 27.416 | 8 |
| 82 | Pb 79 | 0.0113 −0.0090 0.0138 | 5.45 | 27.684 | 10 |
| 83 | Pb 79 | 0.0127 0.0155 0.0001 | 5.31 | 26.355 | 10 |
| 84 | Pb 79 | 0.0170 −0.0054 −0.0091 | 5.75 | 27.317 | 10 |

## The run that the report quotes

```
DAV:   4    -0.127610680199E+04   -0.19597E-02   -0.21176E-02  1416   0.747E-01    0.916E-01
DAV:   5    -0.127610650219E+04    0.29980E-03   -0.59781E-03  1312   0.429E-01    0.133E-01
DAV:   6    -0.127610651333E+04   -0.11134E-04   -0.71992E-04  1440   0.167E-01    0.505E-02
DAV:   7    -0.127610653239E+04   -0.19064E-04   -0.12823E-04  1528   0.440E-02    0.221E-02
DAV:   8    -0.127610652742E+04    0.49656E-05   -0.15504E-05   944   0.341E-02    0.684E-03
DAV:   9    -0.127610652382E+04    0.36009E-05   -0.36374E-06   640   0.115E-02    0.179E-03
DAV:  10    -0.127610652356E+04    0.26666E-06   -0.19752E-06   624   0.869E-03
   1 F= -.12761065E+04 E0= -.12761065E+04  d E =-.223550E-13
```

```
  FREE ENERGIE OF THE ION-ELECTRON SYSTEM (eV)
  ---------------------------------------------------
  free  energy   TOTEN  =     -1276.10652356 eV

  energy  without entropy=    -1276.10652356  energy(sigma->0) =    -1276.10652356
 POSITION                                       TOTAL-FORCE (eV/Angst)
 -----------------------------------------------------------------------------------
    -11.19190     -2.34671     -1.55099        -0.001003      0.001147      0.028364
    -15.27781      1.39047      4.78956         0.003533     -0.000184      0.018305
    -12.65147      5.41891     -1.49057         0.002884     -0.008355      0.015020
     -8.03660     -1.27091     -4.72632         0.010711      0.004447     -0.012323
    -12.12252      2.46626      1.61423        -0.000952     -0.002368     -0.027255
    -10.66294     -5.29936      1.55380         0.005407      0.013400     -0.010621
    -10.19816     -3.57254     -5.26522        -0.007392     -0.013988     -0.010136
    -14.28407      0.16464      1.07534         0.002516      0.001533     -0.025503
     -6.51260      0.12479      1.05426        -0.006022     -0.001654     -0.012819
    -11.75315      1.87007     -3.64159         0.008837      0.055579      0.048928
     -3.98168      1.83021     -3.66267         0.019596     -0.013449      0.007385
    -14.37949     -2.15838      2.63854         0.023649     -0.017648      0.001800
     -9.03034     -0.04508     -1.01210        -0.002654     -0.002207      0.030655
    -13.11626      3.69209      5.32845        -0.000338     -0.000530      0.019182
    -16.80181     -0.00523     -0.99102         0.010444      0.001818      0.009407
    -19.33274     -1.71066      3.72590        -0.021569      0.010998     -0.006555
    -11.56126     -1.75051      3.70482        -0.014648      0.004420     -0.010987
     -8.93492      2.27793     -2.57530        -0.024226      0.022351     -0.001798
     -6.36951     -2.72374      0.04204        -0.006339     -0.027537      0.036555
    -15.60056      5.08173      0.12354         0.015478      0.000013     -0.001968
    -14.14098     -2.68389      0.06311         0.016379      0.002251     -0.004878
     -6.00907      0.24112     -4.03490         0.013558      0.011023     -0.008011
    -10.09499      3.97830      2.30565         0.011727      0.008467     -0.011682
     -8.63541     -3.78732      2.24523        -0.193345      0.042393      0.049592
    -19.22946      0.11639      1.26095         0.011021     -0.012221     -0.014945
    -11.45799      0.07654      1.23987         0.006951     -0.008450     -0.015460
     -3.68652      0.03669      1.21879         0.000526      0.001208     -0.010787
     -7.71386     -4.96217     -0.06031        -0.028450      0.003503      0.018792
    -16.94491      2.84330      0.02120        -0.014062     -0.001343     -0.000943
     -9.17344      2.80345      0.00012        -0.015630     -0.001587      0.002258
     -8.90167     -2.75400     -0.36974        -0.004306      0.009801      0.019487
    -18.13272      5.05147     -0.28824         0.010571      0.004476      0.002459
    -16.67314     -2.71415     -0.34866         0.009179      0.004646      0.002478
     -5.18170     -4.93192      0.35147        -0.073058      0.018784      0.063604
    -14.41275      2.87355      0.43297        -0.000132     -0.011028     -0.010014
     -6.64128      2.83370      0.41190        -0.004479     -0.006765     -0.004788
    -11.85643      0.04301     -1.17664        -0.011212      0.008801      0.004966
     -4.08495      0.00316     -1.19772        -0.007329      0.009687      0.015356
    -19.62790      0.08286     -1.15556         0.000883      0.000439      0.011659
    -13.21943     -3.85874     -2.24242        -0.012206     -0.008018      0.010336
    -17.30535     -0.12157      4.09813        -0.007231     -0.008619      0.000891
    -14.67901      3.90688     -2.18199        -0.001027     -0.013874      0.003516
     -8.56441      1.33701     -5.00739         0.001976      0.021032     -0.029703
    -12.65033      5.07418      1.33316        -0.006418      0.007694     -0.027801
    -11.19075     -2.69144      1.27274        -0.002163      0.005935     -0.020215
    -10.66409     -4.95463     -1.26993         0.006573     -0.009407      0.030257
    -14.75000     -1.21745      5.07062         0.014858     -0.004654      0.013891
    -12.12367      2.81099     -1.20951         0.007402     -0.012553      0.020006
     -6.52972      1.08724     -1.58473         0.011978      0.024093      0.010815
    -16.92753     -2.90135      4.71647         0.001388      0.012830     -0.010036
    -14.30119      1.12709     -1.56365         0.008654      0.016909     -0.010863
    -10.15645     -0.26436     -3.32724        -0.085694      0.007359     -0.048902
    -14.24237      3.47281      3.01331        -0.012565     -0.013252     -0.007307
    -12.78279     -4.29281      2.95289        -0.003386     -0.011415     -0.004043
     -6.38689      3.02091     -4.65324        -0.007133     -0.019640     -0.002393
    -16.78470     -0.96769      1.64797        -0.007860     -0.022367     -0.008412
     -9.01323     -1.00754      1.62689        -0.002457     -0.029261      0.002106
     -9.07205     -3.35326     -2.95008         0.010934      0.010712      0.010610
    -13.15797      0.38392      3.39048         0.016083      0.012109      0.003425
    -10.53163      4.41236     -2.88965         0.009910      0.010790      0.003626
     -7.11642     -1.64057     -2.28092         0.014251     -0.009811      0.019190
    -11.20234      2.09661      4.05963         0.015488     -0.014531      0.016614
    -14.88789     -1.60072     -2.25985         0.018798      0.000668      0.010715
    -12.11208     -1.97706     -3.99639        -0.033056      0.023276     -0.012001
    -16.19799      1.76012      2.34416        -0.014009      0.012569     -0.019634
     -8.42652      1.72027      2.32308        -0.014040      0.007130     -0.016567
    -11.22226     -3.89388     -3.22604         0.011911      0.003049     -0.016544
    -15.30818     -0.15670      3.11451        -0.011083     -0.000393      0.023153
     -7.53670     -0.19655      3.09343        -0.007101      0.038412      0.012869
     -8.00624      0.27625     -3.05127        -0.023925     -0.018796     -0.030730
    -12.09216      4.01343      3.28928         0.004137      0.009511      0.011033
    -15.77771      0.31610     -3.03020        -0.066195     -0.000237      0.025818
    -10.37165     -1.25058      0.00309        -0.024121      0.011432     -0.014253
     -2.60018     -1.29043     -0.01799        -0.028998     -0.008842      0.007010
    -18.14313     -1.21073      0.02416        -0.040003      0.017156      0.016520
    -20.71423      1.40998      0.08123        -0.028514      0.049958      0.017990
    -12.94276      1.37013      0.06015         0.024683      0.000858      0.017796
     -5.17129      1.33028      0.03907         0.028252     -0.018776     -0.021796
    -11.82067      0.00429     -4.57878         0.467629     -0.187126     -0.212789
    -15.88962      3.73607      1.75267        -0.015008      0.007071      0.018853
    -14.43004     -4.02956      1.69224        -0.015226      0.008951      0.017216
     -7.42480     -3.61651     -1.68944         0.042440     -0.008023     -0.004063
    -11.51071      0.12066      4.65112        -0.004413      0.005695     -0.001535
     -8.88438      4.14911     -1.62901         0.009788     -0.017474     -0.009449
 -----------------------------------------------------------------------------------
    total drift:                                0.000768     -0.000203     -0.000619
```

## Frequencies at the wave vectors that the supercell holds, in THz

(0.333, −0.333, −0.333): 1.45 1.62 1.78 1.92 1.95 2.02 2.31 2.44 2.53 2.61 2.73 3.05 3.14 3.31 3.37 3.50 3.54 3.61 3.69 3.84 4.07 4.18 4.23 4.25 4.33 4.61 4.74 4.85 4.93 5.01 5.32 5.36 5.52 5.79 5.87 5.91 6.03 6.15 6.19 6.41 6.46 6.75 6.93 6.97 7.12 7.25 7.50 7.54 7.65 7.73 7.95 8.02 8.26 8.34 8.43 8.75 8.92 9.03 9.40 10.16 10.19 10.48 11.52 11.73 11.96 12.11 12.47 12.83 12.99 13.38 13.78 14.05 14.12 14.22 14.37 14.54 14.63 14.68 15.96 16.32 16.77 16.98 17.47 17.62
